# A comparison of methods: Be6Si2SeCl24 (part 2 of 2)

The nominal charges in Be6Si2SeCl24 are Be +2, Si +4, Se +4 and Cl -1.

VASP's OUTCAR for polymorph S8, relaxed in r2SCAN+rVV10
  FREE ENERGIE OF THE ION-ELECTRON SYSTEM (eV)
  ---------------------------------------------------
  free  energy   TOTEN  =      -242.21936496 eV
  energy  without entropy=     -242.21936496  energy(sigma->0) =     -242.21936496
  in kB      -0.21232    -0.28041    -0.26366     0.00791    -0.01374     0.01224
  external pressure =       -0.25 kB  Pullay stress =        0.00 kB
 VOLUME and BASIS-vectors are now :
 -----------------------------------------------------------------------------
  energy-cutoff  :      600.00
  volume of cell :      805.54
      direct lattice vectors                 reciprocal lattice vectors
     6.143104091  0.010693374  0.009397210     0.162649963  0.035236445  0.047626185
    -2.501076261 11.510165644  0.025671588    -0.000188741  0.086783780  0.024629031
    -2.630349236 -3.234146117 11.375801370    -0.000133934 -0.000224951  0.087810972
  length of vectors
     6.143120586 11.778792580 12.115580672     0.173103642  0.090211137  0.087811363

VASP's OUTCAR for polymorph S79, relaxed in r2SCAN+D3(BJ)
  FREE ENERGIE OF THE ION-ELECTRON SYSTEM (eV)
  ---------------------------------------------------
  free  energy   TOTEN  =      -250.66339733 eV
  energy  without entropy=     -250.66339733  energy(sigma->0) =     -250.66339733
 Edisp (eV)   -2.54296
  in kB      -0.16262    -0.21971    -0.22375     0.00376     0.02510    -0.00499
  external pressure =       -0.20 kB  Pullay stress =        0.00 kB
 VOLUME and BASIS-vectors are now :
 -----------------------------------------------------------------------------
  energy-cutoff  :      600.00
  volume of cell :      872.45
      direct lattice vectors                 reciprocal lattice vectors
     6.369127165  0.009789299 -0.016380385     0.157017873  0.019365263  0.015651059
    -1.218375122  9.874062064  0.005933404    -0.000093540  0.101249395  0.024138245
    -0.974712353 -3.307969661 13.871710597     0.000185454 -0.000020440  0.072097319
  length of vectors
     6.369155752  9.948948426 14.293952649     0.158979814  0.104087000  0.072097561

VASP's OUTCAR for polymorph S79, relaxed in r2SCAN+D4
  FREE ENERGIE OF THE ION-ELECTRON SYSTEM (eV)
  ---------------------------------------------------
  free  energy   TOTEN  =      -250.26461802 eV
  energy  without entropy=     -250.26461802  energy(sigma->0) =     -250.26461802
  Edisp (eV):   -2.11016
  in kB      -0.04670    -0.23053    -0.17025     0.04526     0.03338    -0.08821
  external pressure =       -0.15 kB  Pullay stress =        0.00 kB
 VOLUME and BASIS-vectors are now :
 -----------------------------------------------------------------------------
  energy-cutoff  :      600.00
  volume of cell :      884.66
      direct lattice vectors                 reciprocal lattice vectors
     6.409494532  0.017362065 -0.036774108     0.156059001  0.019112596  0.016075062
    -1.214407836  9.905293213  0.012653326    -0.000135610  0.100908831  0.024005879
    -1.029123741 -3.316153042 13.933651942     0.000411999 -0.000041194  0.071789320
  length of vectors
     6.409623540  9.979467928 14.359757070     0.158044648  0.103725083  0.071790514

VASP's OUTCAR for polymorph S79, relaxed in r2SCAN+rVV10
  FREE ENERGIE OF THE ION-ELECTRON SYSTEM (eV)
  ---------------------------------------------------
  free  energy   TOTEN  =      -241.98775174 eV
  energy  without entropy=     -241.98775174  energy(sigma->0) =     -241.98775174
  in kB      -0.22326    -0.24774    -0.22848    -0.02959     0.02427     0.00876
  external pressure =       -0.23 kB  Pullay stress =        0.00 kB
 VOLUME and BASIS-vectors are now :
 -----------------------------------------------------------------------------
  energy-cutoff  :      600.00
  volume of cell :      859.87
      direct lattice vectors                 reciprocal lattice vectors
     6.324329751 -0.002067144  0.022873001     0.158068510  0.019631640  0.015879004
    -1.221704075  9.843340308 -0.008059380    -0.000054418  0.101604614  0.024229036
    -0.978299353 -3.293928542 13.810912850    -0.000261818  0.000026779  0.072394351
  length of vectors
     6.324371450  9.918869603 14.231948167     0.160072477  0.104453562  0.072394829

VASP's OUTCAR for polymorph S189, relaxed in r2SCAN+D3(BJ)
  FREE ENERGIE OF THE ION-ELECTRON SYSTEM (eV)
  ---------------------------------------------------
  free  energy   TOTEN  =      -250.58715581 eV
  energy  without entropy=     -250.58715581  energy(sigma->0) =     -250.58715581
 Edisp (eV)   -2.54931
  in kB      -0.21917    -0.20339    -0.17517    -0.00551    -0.00903     0.01432
  external pressure =       -0.20 kB  Pullay stress =        0.00 kB
 VOLUME and BASIS-vectors are now :
 -----------------------------------------------------------------------------
  energy-cutoff  :      600.00
  volume of cell :      870.71
      direct lattice vectors                 reciprocal lattice vectors
     6.173341574  0.008082055 -0.017117063     0.162011619  0.018206483  0.017538648
    -1.098061169  9.748182172  0.023864587    -0.000063647  0.102513758  0.025448651
    -1.162062554 -3.590869425 14.462046006     0.000191860 -0.000147614  0.069125274
  length of vectors
     6.173370595  9.809860524 14.946421220     0.163972086  0.105625321  0.069125698

VASP's OUTCAR for polymorph S189, relaxed in r2SCAN+D4
  FREE ENERGIE OF THE ION-ELECTRON SYSTEM (eV)
  ---------------------------------------------------
  free  energy   TOTEN  =      -250.18885928 eV
  energy  without entropy=     -250.18885928  energy(sigma->0) =     -250.18885928
  Edisp (eV):   -2.11602
  in kB      -0.09231    -0.04282    -0.15621     0.02153     0.03923    -0.01419
  external pressure =       -0.10 kB  Pullay stress =        0.00 kB
 VOLUME and BASIS-vectors are now :
 -----------------------------------------------------------------------------
  energy-cutoff  :      600.00
  volume of cell :      883.09
      direct lattice vectors                 reciprocal lattice vectors
     6.204618976  0.013735780 -0.032268178     0.161223513  0.017917156  0.017868201
    -1.094787965  9.812473348  0.038837016    -0.000093999  0.101800641  0.025259699
    -1.206670375 -3.597845441 14.495404192     0.000359151 -0.000232865  0.068959482
  length of vectors
     6.204718088  9.873434165 14.983900957     0.163197176  0.104887710  0.068960810

VASP's OUTCAR for polymorph S189, relaxed in r2SCAN+rVV10
  FREE ENERGIE OF THE ION-ELECTRON SYSTEM (eV)
  ---------------------------------------------------
  free  energy   TOTEN  =      -241.91005624 eV
  energy  without entropy=     -241.91005624  energy(sigma->0) =     -241.91005624
  in kB      -0.45120    -0.45040    -0.48532    -0.03021     0.01472     0.07749
  external pressure =       -0.46 kB  Pullay stress =        0.00 kB
 VOLUME and BASIS-vectors are now :
 -----------------------------------------------------------------------------
  energy-cutoff  :      600.00
  volume of cell :      856.55
      direct lattice vectors                 reciprocal lattice vectors
     6.138100158 -0.022520908  0.021149325     0.162922519  0.018101432  0.017632739
    -1.068833102  9.667613638 -0.048810937     0.000293159  0.103597958  0.025233974
    -1.173422110 -3.516993839 14.452633469    -0.000237423  0.000323393  0.069250962
  length of vectors
     6.138177908  9.726640744 14.920615915     0.164870624  0.106627277  0.069252124

VASP's OUTCAR for BeCl2 (I4_1/acd), relaxed in r2SCAN+D3(BJ)
  FREE ENERGIE OF THE ION-ELECTRON SYSTEM (eV)
  ---------------------------------------------------
  free  energy   TOTEN  =      -345.69691701 eV
  energy  without entropy=     -345.69691701  energy(sigma->0) =     -345.69691701
 Edisp (eV)   -4.22272
  in kB      -0.11199    -0.11199    -0.13453     0.00000     0.00000    -0.00000
  external pressure =       -0.12 kB  Pullay stress =        0.00 kB
 VOLUME and BASIS-vectors are now :
 -----------------------------------------------------------------------------
  energy-cutoff  :      600.00
  volume of cell :      998.62
      direct lattice vectors                 reciprocal lattice vectors
    -0.000000000-10.514909268 -0.000000000     0.000000000 -0.095103056  0.055358301
   -10.514909268  0.000000000  0.000000000    -0.095103056  0.000000000 -0.055358301
     5.257454634 -5.257454634 -9.032069154    -0.000000000  0.000000000 -0.110716601
  length of vectors
    10.514909268 10.514909268 11.698714957     0.110041504  0.110041504  0.110716601

VASP's OUTCAR for BeCl2 (I4_1/acd), relaxed in r2SCAN+D4
  FREE ENERGIE OF THE ION-ELECTRON SYSTEM (eV)
  ---------------------------------------------------
  free  energy   TOTEN  =      -344.73598856 eV
  energy  without entropy=     -344.73598856  energy(sigma->0) =     -344.73598856
  Edisp (eV):   -3.20555
  in kB      -0.03363    -0.03363    -0.02182     0.00000     0.00000     0.00000
  external pressure =       -0.03 kB  Pullay stress =        0.00 kB
 VOLUME and BASIS-vectors are now :
 -----------------------------------------------------------------------------
  energy-cutoff  :      600.00
  volume of cell :     1013.32
      direct lattice vectors                 reciprocal lattice vectors
    -0.000000000-10.597182932 -0.000000000     0.000000000 -0.094364701  0.055411789
   -10.597182932  0.000000000  0.000000000    -0.094364701  0.000000000 -0.055411789
     5.298591466 -5.298591466 -9.023350624    -0.000000000  0.000000000 -0.110823578
  length of vectors
    10.597182932 10.597182932 11.729066439     0.109431089  0.109431089  0.110823578

VASP's OUTCAR for BeCl2 (I4_1/acd), relaxed in r2SCAN+rVV10
  FREE ENERGIE OF THE ION-ELECTRON SYSTEM (eV)
  ---------------------------------------------------
  free  energy   TOTEN  =      -334.31570102 eV
  energy  without entropy=     -334.31570102  energy(sigma->0) =     -334.31570102
  in kB      -0.17054    -0.17054    -0.10892     0.00000     0.00000     0.00000
  external pressure =       -0.15 kB  Pullay stress =        0.00 kB
 VOLUME and BASIS-vectors are now :
 -----------------------------------------------------------------------------
  energy-cutoff  :      600.00
  volume of cell :      990.66
      direct lattice vectors                 reciprocal lattice vectors
   -10.462428566  0.000000000  0.000000000    -0.095580103  0.000000000 -0.055247132
     0.000000000 10.462428566 -0.000000000    -0.000000000  0.095580103 -0.055247132
     5.231214283 -5.231214283 -9.050243506    -0.000000000  0.000000000 -0.110494265
  length of vectors
    10.462428566 10.462428566 11.689230653     0.110398377  0.110398377  0.110494265

VASP's OUTCAR for SeCl4, relaxed in r2SCAN+D3(BJ)
  FREE ENERGIE OF THE ION-ELECTRON SYSTEM (eV)
  ---------------------------------------------------
  free  energy   TOTEN  =      -329.03023518 eV
  energy  without entropy=     -329.03023518  energy(sigma->0) =     -329.03023518
 Edisp (eV)   -3.72285
  in kB      -0.23842    -0.17391    -0.28766     0.00000     0.00000    -0.02041
  external pressure =       -0.23 kB  Pullay stress =        0.00 kB
 VOLUME and BASIS-vectors are now :
 -----------------------------------------------------------------------------
  energy-cutoff  :      600.00
  volume of cell :     1070.78
      direct lattice vectors                 reciprocal lattice vectors
     8.179125316 -4.985156637  0.001583685     0.061125254 -0.100297751  0.030867568
     8.179125316  4.985156637  0.001583685     0.061140001  0.100297751 -0.045290568
     1.548981240  4.985156637 13.130873361    -0.000014746  0.000000000  0.076158136
  length of vectors
     9.578615774  9.578615774 14.130497684     0.121444400  0.125892709  0.076158138

VASP's OUTCAR for SeCl4, relaxed in r2SCAN+D4
  FREE ENERGIE OF THE ION-ELECTRON SYSTEM (eV)
  ---------------------------------------------------
  free  energy   TOTEN  =      -328.63258662 eV
  energy  without entropy=     -328.63258662  energy(sigma->0) =     -328.63258662
  Edisp (eV):   -3.29304
  in kB      -0.15465    -0.11480    -0.19258     0.00000     0.00000    -0.01753
  external pressure =       -0.15 kB  Pullay stress =        0.00 kB
 VOLUME and BASIS-vectors are now :
 -----------------------------------------------------------------------------
  energy-cutoff  :      600.00
  volume of cell :     1080.59
      direct lattice vectors                 reciprocal lattice vectors
     8.206446006 -4.996988362  0.001186830     0.060923265 -0.100060269  0.030765415
     8.206446006  4.996988362  0.001186830     0.060934242  0.100060269 -0.045133316
     1.553509524  4.996988362 13.175675618    -0.000010977  0.000000000  0.075898730
  length of vectors
     9.608103359  9.608103359 14.176801914     0.121120652  0.125547025  0.075898731

VASP's OUTCAR for SeCl4, relaxed in r2SCAN+rVV10
  FREE ENERGIE OF THE ION-ELECTRON SYSTEM (eV)
  ---------------------------------------------------
  free  energy   TOTEN  =      -317.32697122 eV
  energy  without entropy=     -317.32697122  energy(sigma->0) =     -317.32697122
  in kB      -0.08777     0.05545    -0.21499     0.00000    -0.00000     0.01613
  external pressure =       -0.08 kB  Pullay stress =        0.00 kB
 VOLUME and BASIS-vectors are now :
 -----------------------------------------------------------------------------
  energy-cutoff  :      600.00
  volume of cell :     1048.81
      direct lattice vectors                 reciprocal lattice vectors
     8.120253385 -4.952538991  0.026556127     0.061722883 -0.100958317 -0.045392642
     8.120253385  4.952538991  0.026556127     0.061472085  0.100958317  0.031295789
     1.492663430 -4.952538991 13.044657902    -0.000250799 -0.000000000  0.076688432
  length of vectors
     9.511406979  9.511406979 14.032775432     0.126739055  0.122273568  0.076688842

VASP's OUTCAR for SiCl4, relaxed in r2SCAN+D3(BJ)
  FREE ENERGIE OF THE ION-ELECTRON SYSTEM (eV)
  ---------------------------------------------------
  free  energy   TOTEN  =      -324.08562364 eV
  energy  without entropy=     -324.08562364  energy(sigma->0) =     -324.08562364
 Edisp (eV)   -3.27720
  in kB      -0.09854    -0.09854    -0.09854     0.00000     0.00000    -0.00000
  external pressure =       -0.10 kB  Pullay stress =        0.00 kB
 VOLUME and BASIS-vectors are now :
 -----------------------------------------------------------------------------
  energy-cutoff  :      600.00
  volume of cell :     1116.47
      direct lattice vectors                 reciprocal lattice vectors
    10.374056339 -0.000000000  0.000000000     0.096394310  0.000000000  0.000000000
     0.000000000 10.374056339  0.000000000     0.000000000  0.096394310 -0.000000000
     0.000000000  0.000000000 10.374056339    -0.000000000  0.000000000  0.096394310
  length of vectors
    10.374056339 10.374056339 10.374056339     0.096394310  0.096394310  0.096394310

VASP's OUTCAR for SiCl4, relaxed in r2SCAN+D4
  FREE ENERGIE OF THE ION-ELECTRON SYSTEM (eV)
  ---------------------------------------------------
  free  energy   TOTEN  =      -323.81952616 eV
  energy  without entropy=     -323.81952616  energy(sigma->0) =     -323.81952616
  Edisp (eV):   -2.98252
  in kB       0.03464     0.03464     0.03464     0.00000     0.00000     0.00000
  external pressure =        0.03 kB  Pullay stress =        0.00 kB
 VOLUME and BASIS-vectors are now :
 -----------------------------------------------------------------------------
  energy-cutoff  :      600.00
  volume of cell :     1126.16
      direct lattice vectors                 reciprocal lattice vectors
    10.403996606  0.000000000  0.000000000     0.096116909  0.000000000  0.000000000
     0.000000000 10.403996606  0.000000000     0.000000000  0.096116909  0.000000000
     0.000000000  0.000000000 10.403996606     0.000000000  0.000000000  0.096116909
  length of vectors
    10.403996606 10.403996606 10.403996606     0.096116909  0.096116909  0.096116909

VASP's OUTCAR for SiCl4, relaxed in r2SCAN+rVV10
  FREE ENERGIE OF THE ION-ELECTRON SYSTEM (eV)
  ---------------------------------------------------
  free  energy   TOTEN  =      -312.61001749 eV
  energy  without entropy=     -312.61001749  energy(sigma->0) =     -312.61001749
  in kB      -0.23575    -0.23575    -0.23575    -0.00000     0.00000    -0.00000
  external pressure =       -0.24 kB  Pullay stress =        0.00 kB
 VOLUME and BASIS-vectors are now :
 -----------------------------------------------------------------------------
  energy-cutoff  :      600.00
  volume of cell :     1089.91
      direct lattice vectors                 reciprocal lattice vectors
    10.291138689  0.000000000  0.000000000     0.097170977  0.000000000  0.000000000
     0.000000000 10.291138689  0.000000000     0.000000000  0.097170977  0.000000000
     0.000000000  0.000000000 10.291138689     0.000000000  0.000000000  0.097170977
  length of vectors
    10.291138689 10.291138689 10.291138689     0.097170977  0.097170977  0.097170977

VASP's OUTCAR for SiCl4 gas, relaxed in r2SCAN+D3(BJ)
  FREE ENERGIE OF THE ION-ELECTRON SYSTEM (eV)
  ---------------------------------------------------
  free  energy   TOTEN  =       -40.02316166 eV
  energy  without entropy=      -40.02316166  energy(sigma->0) =      -40.02316166
 Edisp (eV)   -0.06569
  in kB      -0.02203    -0.02253    -0.02311     0.00134    -0.00077    -0.00058
  external pressure =       -0.02 kB  Pullay stress =        0.00 kB
 VOLUME and BASIS-vectors are now :
 -----------------------------------------------------------------------------
  energy-cutoff  :      600.00
  volume of cell :     2568.43
      direct lattice vectors                 reciprocal lattice vectors
    13.407580000  0.000000000  0.000000000     0.074584675 -0.000000000 -0.000000000
     0.000000000 13.708620000  0.000000000     0.000000000  0.072946803 -0.000000000
     0.000000000  0.000000000 13.974080000     0.000000000 -0.000000000  0.071561062
  length of vectors
    13.407580000 13.708620000 13.974080000     0.074584675  0.072946803  0.071561062

VASP's OUTCAR for SiCl4 gas, relaxed in r2SCAN+D4
  FREE ENERGIE OF THE ION-ELECTRON SYSTEM (eV)
  ---------------------------------------------------
  free  energy   TOTEN  =       -40.01723290 eV
  energy  without entropy=      -40.01723290  energy(sigma->0) =      -40.01723290
  Edisp (eV):   -0.05976
  in kB      -0.02166    -0.02223    -0.02277     0.00138    -0.00075    -0.00050
  external pressure =       -0.02 kB  Pullay stress =        0.00 kB
 VOLUME and BASIS-vectors are now :
 -----------------------------------------------------------------------------
  energy-cutoff  :      600.00
  volume of cell :     2568.43
      direct lattice vectors                 reciprocal lattice vectors
    13.407580000 -0.000000000 -0.000000000     0.074584675 -0.000000000 -0.000000000
     0.000000000 13.708620000  0.000000000     0.000000000  0.072946803 -0.000000000
     0.000000000  0.000000000 13.974080000     0.000000000 -0.000000000  0.071561062
  length of vectors
    13.407580000 13.708620000 13.974080000     0.074584675  0.072946803  0.071561062

VASP's OUTCAR for SiCl4 gas, relaxed in r2SCAN+rVV10
  FREE ENERGIE OF THE ION-ELECTRON SYSTEM (eV)
  ---------------------------------------------------
  free  energy   TOTEN  =       -38.56402151 eV
  energy  without entropy=      -38.56402151  energy(sigma->0) =      -38.56402151
  in kB      -0.02278    -0.02379    -0.02442     0.00188    -0.00099    -0.00020
  external pressure =       -0.02 kB  Pullay stress =        0.00 kB
 VOLUME and BASIS-vectors are now :
 -----------------------------------------------------------------------------
  energy-cutoff  :      600.00
  volume of cell :     2568.43
      direct lattice vectors                 reciprocal lattice vectors
    13.407580000 -0.000000000 -0.000000000     0.074584675 -0.000000000 -0.000000000
     0.000000000 13.708620000  0.000000000     0.000000000  0.072946803 -0.000000000
     0.000000000  0.000000000 13.974080000     0.000000000 -0.000000000  0.071561062
  length of vectors
    13.407580000 13.708620000 13.974080000     0.074584675  0.072946803  0.071561062

VASP's OUTCAR for Cl2 gas, relaxed in r2SCAN+D3(BJ)
  FREE ENERGIE OF THE ION-ELECTRON SYSTEM (eV)
  ---------------------------------------------------
  free  energy   TOTEN  =       -12.08187564 eV
  energy  without entropy=      -12.08187564  energy(sigma->0) =      -12.08187564
 Edisp (eV)   -0.00716
  in kB      -0.02154    -0.02442    -0.03012    -0.00036    -0.00415    -0.00034
  external pressure =       -0.03 kB  Pullay stress =        0.00 kB
 VOLUME and BASIS-vectors are now :
 -----------------------------------------------------------------------------
  energy-cutoff  :      600.00
  volume of cell :     1809.25
      direct lattice vectors                 reciprocal lattice vectors
    11.042040000 -0.000000000  0.000000000     0.090562976 -0.000000000 -0.000000000
     0.000000000 12.307300000 -0.000000000     0.000000000  0.081252590 -0.000000000
     0.000000000  0.000000000 13.313300000     0.000000000  0.000000000  0.075112857
  length of vectors
    11.042040000 12.307300000 13.313300000     0.090562976  0.081252590  0.075112857

VASP's OUTCAR for Cl2 gas, relaxed in r2SCAN+D4
  FREE ENERGIE OF THE ION-ELECTRON SYSTEM (eV)
  ---------------------------------------------------
  free  energy   TOTEN  =       -12.08106553 eV
  energy  without entropy=      -12.08106553  energy(sigma->0) =      -12.08106553
  Edisp (eV):   -0.00635
  in kB      -0.02148    -0.02440    -0.03015    -0.00036    -0.00411    -0.00034
  external pressure =       -0.03 kB  Pullay stress =        0.00 kB
 VOLUME and BASIS-vectors are now :
 -----------------------------------------------------------------------------
  energy-cutoff  :      600.00
  volume of cell :     1809.25
      direct lattice vectors                 reciprocal lattice vectors
    11.042040000  0.000000000  0.000000000     0.090562976 -0.000000000 -0.000000000
     0.000000000 12.307300000  0.000000000     0.000000000  0.081252590 -0.000000000
     0.000000000  0.000000000 13.313300000     0.000000000  0.000000000  0.075112857
  length of vectors
    11.042040000 12.307300000 13.313300000     0.090562976  0.081252590  0.075112857

VASP's OUTCAR for Cl2 gas, relaxed in r2SCAN+rVV10
  FREE ENERGIE OF THE ION-ELECTRON SYSTEM (eV)
  ---------------------------------------------------
  free  energy   TOTEN  =       -11.44826154 eV
  energy  without entropy=      -11.44826154  energy(sigma->0) =      -11.44826154
  in kB      -0.02177    -0.02745    -0.03834    -0.00048    -0.00882    -0.00054
  external pressure =       -0.03 kB  Pullay stress =        0.00 kB
 VOLUME and BASIS-vectors are now :
 -----------------------------------------------------------------------------
  energy-cutoff  :      600.00
  volume of cell :     1809.25
      direct lattice vectors                 reciprocal lattice vectors
    11.042040000 -0.000000000  0.000000000     0.090562976 -0.000000000 -0.000000000
     0.000000000 12.307300000 -0.000000000     0.000000000  0.081252590  0.000000000
     0.000000000 -0.000000000 13.313300000     0.000000000  0.000000000  0.075112857
  length of vectors
    11.042040000 12.307300000 13.313300000     0.090562976  0.081252590  0.075112857

VASP's OUTCAR for Se2Cl2 gas, relaxed in r2SCAN+D3(BJ)
  FREE ENERGIE OF THE ION-ELECTRON SYSTEM (eV)
  ---------------------------------------------------
  free  energy   TOTEN  =       -41.41561120 eV
  energy  without entropy=      -41.41561120  energy(sigma->0) =      -41.41561120
 Edisp (eV)   -0.04479
  in kB      -0.01678    -0.01747    -0.01525    -0.00298    -0.00084    -0.00218
  external pressure =       -0.02 kB  Pullay stress =        0.00 kB
 VOLUME and BASIS-vectors are now :
 -----------------------------------------------------------------------------
  energy-cutoff  :      600.00
  volume of cell :     2915.04
      direct lattice vectors                 reciprocal lattice vectors
    13.770100000  0.000000000  0.000000000     0.072621114 -0.000000000 -0.000000000
     0.000000000 14.109310000  0.000000000     0.000000000  0.070875188 -0.000000000
     0.000000000  0.000000000 15.003820000     0.000000000 -0.000000000  0.066649693
  length of vectors
    13.770100000 14.109310000 15.003820000     0.072621114  0.070875188  0.066649693

VASP's OUTCAR for Se2Cl2 gas, relaxed in r2SCAN+D4
  FREE ENERGIE OF THE ION-ELECTRON SYSTEM (eV)
  ---------------------------------------------------
  free  energy   TOTEN  =       -41.41029594 eV
  energy  without entropy=      -41.41029594  energy(sigma->0) =      -41.41029594
  Edisp (eV):   -0.03947
  in kB      -0.01683    -0.01745    -0.01549    -0.00303    -0.00086    -0.00221
  external pressure =       -0.02 kB  Pullay stress =        0.00 kB
 VOLUME and BASIS-vectors are now :
 -----------------------------------------------------------------------------
  energy-cutoff  :      600.00
  volume of cell :     2915.04
      direct lattice vectors                 reciprocal lattice vectors
    13.770100000  0.000000000  0.000000000     0.072621114 -0.000000000 -0.000000000
     0.000000000 14.109310000  0.000000000     0.000000000  0.070875188 -0.000000000
     0.000000000  0.000000000 15.003820000     0.000000000 -0.000000000  0.066649693
  length of vectors
    13.770100000 14.109310000 15.003820000     0.072621114  0.070875188  0.066649693

VASP's OUTCAR for Se2Cl2 gas, relaxed in r2SCAN+rVV10
  FREE ENERGIE OF THE ION-ELECTRON SYSTEM (eV)
  ---------------------------------------------------
  free  energy   TOTEN  =       -40.19953863 eV
  energy  without entropy=      -40.19953863  energy(sigma->0) =      -40.19953863
  in kB      -0.00938    -0.00409     0.00885    -0.00896     0.00559     0.00752
  external pressure =       -0.00 kB  Pullay stress =        0.00 kB
 VOLUME and BASIS-vectors are now :
 -----------------------------------------------------------------------------
  energy-cutoff  :      600.00
  volume of cell :     2915.04
      direct lattice vectors                 reciprocal lattice vectors
    13.770100000  0.000000000 -0.000000000     0.072621114 -0.000000000 -0.000000000
     0.000000000 14.109310000  0.000000000    -0.000000000  0.070875188 -0.000000000
     0.000000000  0.000000000 15.003820000     0.000000000 -0.000000000  0.066649693
  length of vectors
    13.770100000 14.109310000 15.003820000     0.072621114  0.070875188  0.066649693

VASP's OUTCAR for BeCl2 (Ibam), relaxed in r2SCAN+D3(BJ)
  FREE ENERGIE OF THE ION-ELECTRON SYSTEM (eV)
  ---------------------------------------------------
  free  energy   TOTEN  =       -43.12305010 eV
  energy  without entropy=      -43.12305010  energy(sigma->0) =      -43.12305010
 Edisp (eV)   -0.49795
  in kB      -0.11657    -0.02737    -0.04525     0.00000     0.00000     0.00000
  external pressure =       -0.06 kB  Pullay stress =        0.00 kB
 VOLUME and BASIS-vectors are now :
 -----------------------------------------------------------------------------
  energy-cutoff  :      600.00
  volume of cell :      131.32
      direct lattice vectors                 reciprocal lattice vectors
    -5.180816894 -0.000000000 -0.000000000    -0.193019754 -0.102788746  0.000000000
    -0.000000000  0.000000000 -5.210791162    -0.000000000  0.102788746 -0.191909437
     2.590408447 -4.864345758 -2.605395581     0.000000000 -0.205577492 -0.000000000
  length of vectors
     5.180816894  5.210791162  6.095913525     0.218682765  0.217703373  0.205577492

VASP's OUTCAR for BeCl2 (Ibam), relaxed in r2SCAN+D4
  FREE ENERGIE OF THE ION-ELECTRON SYSTEM (eV)
  ---------------------------------------------------
  free  energy   TOTEN  =       -43.01215332 eV
  energy  without entropy=      -43.01215332  energy(sigma->0) =      -43.01215332
  Edisp (eV):   -0.37947
  in kB       0.14238     0.22314     0.12522     0.00000     0.00000     0.00000
  external pressure =        0.16 kB  Pullay stress =        0.00 kB
 VOLUME and BASIS-vectors are now :
 -----------------------------------------------------------------------------
  energy-cutoff  :      600.00
  volume of cell :      133.47
      direct lattice vectors                 reciprocal lattice vectors
    -5.227045143 -0.000000000  0.000000000    -0.191312677 -0.102170277  0.000000000
     0.000000000  0.000000000 -5.217923821    -0.000000000  0.102170277 -0.191647106
     2.613522571 -4.893791154 -2.608961910     0.000000000 -0.204340555  0.000000000
  length of vectors
     5.227045143  5.217923821  6.130772736     0.216885468  0.217180521  0.204340555

VASP's OUTCAR for BeCl2 (Ibam), relaxed in r2SCAN+rVV10
  FREE ENERGIE OF THE ION-ELECTRON SYSTEM (eV)
  ---------------------------------------------------
  free  energy   TOTEN  =       -41.69341533 eV
  energy  without entropy=      -41.69341533  energy(sigma->0) =      -41.69341533
  in kB      -0.04763     0.16051     0.15932     0.00000     0.00000     0.00000
  external pressure =        0.09 kB  Pullay stress =        0.00 kB
 VOLUME and BASIS-vectors are now :
 -----------------------------------------------------------------------------
  energy-cutoff  :      600.00
  volume of cell :      129.94
      direct lattice vectors                 reciprocal lattice vectors
     0.000000000  0.000000000  5.211950544     0.000000000 -0.103402757  0.191866748
     5.156052838  0.000000000  0.000000000     0.193946810  0.103402757 -0.000000000
    -2.578026419  4.835461018  2.605975272    -0.000000000  0.206805514  0.000000000
  length of vectors
     5.211950544  5.156052838  6.067867054     0.217956370  0.219789661  0.206805514

VASP's OUTCAR for BeCl2 gas, relaxed in r2SCAN+D3(BJ)
  FREE ENERGIE OF THE ION-ELECTRON SYSTEM (eV)
  ---------------------------------------------------
  free  energy   TOTEN  =       -20.16989956 eV
  energy  without entropy=      -20.16989956  energy(sigma->0) =      -20.16989956
 Edisp (eV)   -0.01644
  in kB      -0.01129    -0.00994    -0.00814    -0.00134    -0.00377     0.00189
  external pressure =       -0.01 kB  Pullay stress =        0.00 kB
 VOLUME and BASIS-vectors are now :
 -----------------------------------------------------------------------------
  energy-cutoff  :      600.00
  volume of cell :     2257.41
      direct lattice vectors                 reciprocal lattice vectors
    11.771200000  0.000000000 -0.000000000     0.084953106 -0.000000000 -0.000000000
     0.000000000 13.181060000  0.000000000    -0.000000000  0.075866433 -0.000000000
     0.000000000  0.000000000 14.549180000     0.000000000 -0.000000000  0.068732396
  length of vectors
    11.771200000 13.181060000 14.549180000     0.084953106  0.075866433  0.068732396

VASP's OUTCAR for BeCl2 gas, relaxed in r2SCAN+D4
  FREE ENERGIE OF THE ION-ELECTRON SYSTEM (eV)
  ---------------------------------------------------
  free  energy   TOTEN  =       -20.16575959 eV
  energy  without entropy=      -20.16575959  energy(sigma->0) =      -20.16575959
  Edisp (eV):   -0.01230
  in kB      -0.01107    -0.00965    -0.00764    -0.00144    -0.00413     0.00204
  external pressure =       -0.01 kB  Pullay stress =        0.00 kB
 VOLUME and BASIS-vectors are now :
 -----------------------------------------------------------------------------
  energy-cutoff  :      600.00
  volume of cell :     2257.41
      direct lattice vectors                 reciprocal lattice vectors
    11.771200000  0.000000000  0.000000000     0.084953106 -0.000000000 -0.000000000
     0.000000000 13.181060000  0.000000000    -0.000000000  0.075866433 -0.000000000
     0.000000000  0.000000000 14.549180000    -0.000000000 -0.000000000  0.068732396
  length of vectors
    11.771200000 13.181060000 14.549180000     0.084953106  0.075866433  0.068732396

VASP's OUTCAR for BeCl2 gas, relaxed in r2SCAN+rVV10
  FREE ENERGIE OF THE ION-ELECTRON SYSTEM (eV)
  ---------------------------------------------------
  free  energy   TOTEN  =       -19.43840852 eV
  energy  without entropy=      -19.43840852  energy(sigma->0) =      -19.43840852
  in kB      -0.01134    -0.01146    -0.01220    -0.00063    -0.00108     0.00076
  external pressure =       -0.01 kB  Pullay stress =        0.00 kB
 VOLUME and BASIS-vectors are now :
 -----------------------------------------------------------------------------
  energy-cutoff  :      600.00
  volume of cell :     2257.41
      direct lattice vectors                 reciprocal lattice vectors
    11.771200000  0.000000000 -0.000000000     0.084953106 -0.000000000 -0.000000000
     0.000000000 13.181060000  0.000000000    -0.000000000  0.075866433 -0.000000000
     0.000000000  0.000000000 14.549180000     0.000000000 -0.000000000  0.068732396
  length of vectors
    11.771200000 13.181060000 14.549180000     0.084953106  0.075866433  0.068732396
